# More states and competing phases in DFT: TiSi3PbSe9

DFT here is VASP in r²SCAN+rVV10.

TiSe3, as DFT relaxed it:
P21/m; a 5.323, b 3.557, c 9.310, α 90.0, β 98.0, γ 90.0
Ti 2e 0.713 0.250 0.345
Se 2e 0.113 0.250 0.826
Se 2e 0.763 0.750 0.549
Se 2e 0.452 0.750 0.179
Ti has 8 Se at 2.59–2.85 Å; Se–Se contacts of 2.32 Å.

The relaxation of TiSe3 on the coarser k-mesh, printed by the script:
step   energy/eV  volume/Å³  force/(eV/Å)  pressure/GPa  cycles
   1  -122.45897     185.53         0.245        -0.228      11
   2  -122.48998    181.834        0.2568         0.059      10
   3  -122.53822    176.448        0.2315         0.311      10
   4  -122.57097    170.454        0.1362         0.565      11
   5  -122.58063    171.289         0.097         0.247      10
   6  -122.58195    171.191         0.024         0.017      12
   7  -122.58197    170.957        0.0361         0.031      12
   8  -122.58234    170.972        0.0052         0.084      11
   9  -122.44299    170.972        0.3212         0.234      11
  10  -122.44363     174.41        0.3272        -0.393      12
  11  -122.49559    174.254        0.2061         0.083      12
  12  -122.48961    174.328        0.1449         0.064      11
  13  -122.50035    174.254        0.1075         0.003      11
  14  -122.50224    174.557         0.012          0.07      11

VASP's OSZICAR for TiSe3, on the final 7×5×3 k-mesh:
       N       E                     dE             d eps       ncg     rms          rms(c)
DAV:   1    -0.123976088834E+03   -0.12398E+03   -0.37026E+00  5008   0.282E+01    0.674E+00
DAV:   2    -0.123853350924E+03    0.12274E+00   -0.52643E+00  4904   0.405E+01    0.978E+00
DAV:   3    -0.122464266124E+03    0.13891E+01   -0.25896E+00  5104   0.375E+01    0.157E+00
DAV:   4    -0.122498035583E+03   -0.33769E-01   -0.43104E-01  4840   0.419E+00    0.316E-01
DAV:   5    -0.122503464800E+03   -0.54292E-02   -0.25480E-02  4776   0.129E+00    0.344E-01
DAV:   6    -0.122502467353E+03    0.99745E-03   -0.70822E-03  5088   0.128E+00    0.998E-02
DAV:   7    -0.122502429398E+03    0.37955E-04   -0.12820E-03  4616   0.202E-01    0.105E-01
DAV:   8    -0.122502235182E+03    0.19422E-03   -0.47220E-04  5024   0.366E-01    0.143E-02
DAV:   9    -0.122502237694E+03   -0.25124E-05   -0.10007E-04  4476   0.561E-02    0.545E-03
DAV:  10    -0.122502238142E+03   -0.44744E-06   -0.48340E-06  2480   0.171E-02
   1 F= -.12250224E+03 E0= -.12250224E+03  d E =-.228828E-10

TiSe5, as DFT relaxed it:
Cmcm; a 3.567, b 13.480, c 12.169, α 90.0, β 90.0, γ 90.0
Ti 4c 0.500 0.181 0.250
Se 8f 0.500 0.284 0.063
Se 8f 0.000 0.068 0.154
Se 4c 0.000 0.324 0.250
Ti has 8 Se at 2.62–2.66 Å; Se–Se contacts of 2.33–2.53 Å.

The relaxation of TiSe5 on the coarser k-mesh, printed by the script:
step   energy/eV  volume/Å³  force/(eV/Å)  pressure/GPa  cycles
   1   -179.2037    308.606        0.1633        -0.927       8
   2  -179.23369    302.453        0.1708        -0.661      11
   3  -179.26991    295.053        0.0955        -0.269      10
   4  -179.27636    292.314        0.0054         0.105      10
   5   -179.1984    292.314        0.0874         0.115       9
   6  -179.18986    298.186        0.0879         -0.33      12
   7  -179.20155    292.664        0.0211         0.049      10
   8  -179.20163    292.565        0.0046         0.046      12

VASP's OSZICAR for TiSe5, on the final 7×4×2 k-mesh:
       N       E                     dE             d eps       ncg     rms          rms(c)
DAV:   1    -0.187532837295E+03   -0.18753E+03   -0.20636E+01  6456   0.817E+01    0.133E+01
DAV:   2    -0.180934620960E+03    0.65982E+01   -0.15199E+01  6648   0.535E+01    0.126E+01
DAV:   3    -0.179685591698E+03    0.12490E+01   -0.11400E+01  6688   0.579E+01    0.497E+00
DAV:   4    -0.179209284526E+03    0.47631E+00   -0.16000E+00  6224   0.979E+00    0.156E+00
DAV:   5    -0.179267136010E+03   -0.57851E-01   -0.10842E-01  5624   0.178E+00    0.178E+00
DAV:   6    -0.179200530567E+03    0.66605E-01   -0.11539E-01  6728   0.482E+00    0.321E-01
DAV:   7    -0.179203901765E+03   -0.33712E-02   -0.32320E-02  6640   0.159E+00    0.373E-01
DAV:   8    -0.179201982078E+03    0.19197E-02   -0.58835E-03  6448   0.124E+00    0.826E-02
DAV:   9    -0.179201635222E+03    0.34686E-03   -0.27555E-03  5800   0.260E-01    0.507E-02
DAV:  10    -0.179201661518E+03   -0.26297E-04   -0.38795E-04  5384   0.941E-02    0.465E-02
DAV:  11    -0.179201639254E+03    0.22264E-04   -0.50146E-05  5256   0.593E-02    0.279E-02
DAV:  12    -0.179201629965E+03    0.92891E-05   -0.77762E-05  5640   0.907E-02    0.521E-03
DAV:  13    -0.179201631344E+03   -0.13796E-05   -0.20102E-06  2160   0.248E-02
   1 F= -.17920163E+03 E0= -.17920163E+03  d E =-.376371E-08

Ti13Se24, as DFT relaxed it:
P-1; a 9.338, b 9.348, c 10.672, α 67.6, β 67.6, γ 82.6
Ti 2i 0.510 0.494 0.667
Ti 2i 0.005 0.001 0.659
Ti 2i 0.248 0.745 0.835
Ti 1c 0.000 0.500 0.000
Ti 2i 0.755 0.240 0.832
Ti 1e 0.500 0.500 0.000
Ti 1a 0.000 0.000 0.000
Ti 2i 0.249 0.756 0.496
Se 2i 0.540 0.708 0.750
Se 2i 0.044 0.206 0.749
Se 2i 0.292 0.957 0.915
Se 2i 0.795 0.464 0.909
Se 2i 0.207 0.535 0.749
Se 2i 0.708 0.038 0.750
Se 2i 0.538 0.709 0.083
Se 2i 0.050 0.209 0.081
Se 2i 0.538 0.707 0.420
Se 2i 0.045 0.209 0.415
Se 2i 0.796 0.456 0.583
Se 2i 0.293 0.958 0.584
Ti has 6 Se at 2.49–2.65 Å; Ti–Ti contacts of 2.98 Å.

The relaxation of Ti13Se24 on the coarser k-mesh, printed by the script:
step   energy/eV  volume/Å³  force/(eV/Å)  pressure/GPa  cycles
   1   -582.6451    819.176        0.0998        -0.753      15
   2  -582.72207    802.876         0.093        -0.053      14
   3  -582.74249     794.91        0.0572         0.107      14
   4  -582.74825     796.06        0.0123         0.091      14

VASP's OSZICAR for Ti13Se24, on the final 4×4×4 k-mesh:
       N       E                     dE             d eps       ncg     rms          rms(c)
DAV:   1    -0.584905335790E+03   -0.58491E+03   -0.14884E+01 23616   0.230E+01    0.108E+01
DAV:   2    -0.588629433660E+03   -0.37241E+01   -0.65640E+01 23480   0.433E+01    0.141E+01
DAV:   3    -0.583151866484E+03    0.54776E+01   -0.11585E+01 25192   0.249E+01    0.653E+00
DAV:   4    -0.583064565618E+03    0.87301E-01   -0.21334E+00 25096   0.599E+00    0.468E+00
DAV:   5    -0.583303334089E+03   -0.23877E+00   -0.42976E-01 24928   0.283E+00    0.515E+00
DAV:   6    -0.582759396018E+03    0.54394E+00   -0.10817E+00 24872   0.559E+00    0.167E+00
DAV:   7    -0.582772038775E+03   -0.12643E-01   -0.26770E-01 25296   0.246E+00    0.890E-01
DAV:   8    -0.582773474547E+03   -0.14358E-02   -0.74388E-02 25912   0.121E+00    0.622E-01
DAV:   9    -0.582775216528E+03   -0.17420E-02   -0.38245E-02 25072   0.115E+00    0.386E-01
DAV:  10    -0.582776797658E+03   -0.15811E-02   -0.11925E-02 24912   0.733E-01    0.343E-01
DAV:  11    -0.582776016567E+03    0.78109E-03   -0.33668E-03 24392   0.459E-01    0.191E-01
DAV:  12    -0.582775974224E+03    0.42343E-04   -0.10425E-03 25064   0.206E-01    0.149E-01
DAV:  13    -0.582775767419E+03    0.20680E-03   -0.73498E-04 24968   0.173E-01    0.633E-02
DAV:  14    -0.582775779049E+03   -0.11630E-04   -0.61068E-04 23528   0.132E-01    0.368E-02
DAV:  15    -0.582775781870E+03   -0.28209E-05   -0.13499E-04 16552   0.672E-02    0.264E-02
DAV:  16    -0.582775776186E+03    0.56843E-05   -0.36974E-05 12264   0.553E-02
   1 F= -.58277578E+03 E0= -.58273574E+03  d E =-.800655E-01

Ti7Se12, as DFT relaxed it:
P-1; a 7.137, b 9.428, c 12.265, α 80.4, β 89.8, γ 79.0
Ti 2i 0.834 0.672 0.500
Ti 2i 0.820 0.721 0.237
Ti 2i 0.751 0.999 0.005
Ti 1f 0.500 0.000 0.500
Ti 2i 0.419 0.335 0.997
Ti 2i 0.672 0.319 0.498
Ti 2i 0.083 0.664 0.004
Ti 1b 0.000 0.000 0.500
Se 2i 0.798 0.803 0.882
Se 2i 0.771 0.920 0.370
Se 2i 0.474 0.136 0.870
Se 2i 0.730 0.080 0.626
Se 2i 0.437 0.249 0.374
Se 2i 0.700 0.196 0.123
Se 2i 0.631 0.476 0.873
Se 2i 0.131 0.484 0.868
Se 2i 0.395 0.418 0.624
Se 2i 0.106 0.584 0.373
Se 2i 0.061 0.751 0.627
Se 2i 0.042 0.864 0.130
Ti has 6 Se at 2.48–2.66 Å.

The relaxation of Ti7Se12 on the coarser k-mesh, printed by the script:
step   energy/eV  volume/Å³  force/(eV/Å)  pressure/GPa  cycles
   1  -599.28484    812.123        0.2097        -0.783      30
   2  -599.32422     795.98        0.2343         0.165      23
   3  -599.36605    797.557        0.1166         0.094      20
   4   -599.3713    798.533         0.037         0.037      19

VASP's OSZICAR for Ti7Se12, on the final 5×4×3 k-mesh:
       N       E                     dE             d eps       ncg     rms          rms(c)
DAV:   1     0.564161811059E+04    0.56416E+04   -0.14281E+05 29064   0.175E+03
DAV:   2     0.632559106596E+03   -0.50091E+04   -0.47639E+04 43992   0.125E+03
DAV:   3    -0.579179426186E+03   -0.12117E+04   -0.11477E+04 42136   0.613E+02
DAV:   4    -0.758358736211E+03   -0.17918E+03   -0.17559E+03 46112   0.214E+02
DAV:   5    -0.774964000419E+03   -0.16605E+02   -0.16354E+02 45072   0.742E+01
DAV:   6    -0.777295433258E+03   -0.23314E+01   -0.22969E+01 46000   0.266E+01    0.454E+01
DAV:   7    -0.609779062309E+03    0.16752E+03   -0.89266E+01 43008   0.654E+01    0.248E+01
DAV:   8    -0.604290639663E+03    0.54884E+01   -0.20150E+02 45472   0.661E+01    0.231E+01
DAV:   9    -0.598755261171E+03    0.55354E+01   -0.52423E+01 45120   0.569E+01    0.823E+00
DAV:  10    -0.600665538694E+03   -0.19103E+01   -0.15871E+01 44624   0.151E+01    0.806E+00
DAV:  11    -0.599774048352E+03    0.89149E+00   -0.25817E+00 44440   0.930E+00    0.468E+00
DAV:  12    -0.599425702827E+03    0.34835E+00   -0.16870E+00 44648   0.611E+00    0.194E+00
DAV:  13    -0.599432826314E+03   -0.71235E-02   -0.55772E-01 45400   0.326E+00    0.831E-01
DAV:  14    -0.599484421230E+03   -0.51595E-01   -0.31732E-01 45032   0.224E+00    0.118E+00
DAV:  15    -0.599472927612E+03    0.11494E-01   -0.60092E-02 44944   0.146E+00    0.892E-01
DAV:  16    -0.599459573158E+03    0.13354E-01   -0.37654E-02 43736   0.110E+00    0.380E-01
DAV:  17    -0.599458674627E+03    0.89853E-03   -0.92848E-03 46024   0.459E-01    0.204E-01
DAV:  18    -0.599458915825E+03   -0.24120E-03   -0.45590E-03 45248   0.241E-01    0.102E-01
DAV:  19    -0.599459145027E+03   -0.22920E-03   -0.16809E-03 44320   0.151E-01    0.595E-02
DAV:  20    -0.599459271838E+03   -0.12681E-03   -0.64925E-04 42224   0.870E-02    0.521E-02
DAV:  21    -0.599459334023E+03   -0.62185E-04   -0.40149E-04 35816   0.749E-02    0.351E-02
DAV:  22    -0.599459416932E+03   -0.82909E-04   -0.49237E-04 42632   0.692E-02    0.261E-02
DAV:  23    -0.599459461080E+03   -0.44148E-04   -0.23779E-04 34176   0.617E-02    0.192E-02
DAV:  24    -0.599459490583E+03   -0.29504E-04   -0.15511E-04 30424   0.473E-02    0.102E-02
DAV:  25    -0.599459506557E+03   -0.15974E-04   -0.79245E-05 25744   0.433E-02    0.589E-03
DAV:  26    -0.599459511163E+03   -0.46060E-05   -0.24145E-05 21304   0.374E-02
   1 F= -.59945951E+03 E0= -.59941385E+03  d E =-.913238E-01  mag=     1.6628

Ti5Se8, as DFT relaxed it:
C2/m; a 11.922, b 7.223, c 8.563, α 90.0, β 133.4, γ 90.0
Ti 4h 0.500 0.773 0.500
Ti 4i 0.753 0.500 0.013
Ti 2a 0.000 0.000 0.000
Se 4i 0.045 0.500 0.327
Se 8j 0.207 0.254 0.172
Se 4i 0.038 0.000 0.334
Ti has 6 Se at 2.50–2.65 Å; Ti–Ti contacts of 2.94 Å.

The relaxation of Ti5Se8 on the coarser k-mesh, printed by the script:
step   energy/eV  volume/Å³  force/(eV/Å)  pressure/GPa  cycles
   1  -205.50502    273.904        0.2576        -1.276      29
   2  -205.53381    268.462        0.2569        -0.065      16
   3  -205.56752    267.576        0.0434         0.131      15
   4  -205.57016    267.872        0.0208          0.07      15
   5  -205.57057    267.945        0.0111         0.087      14

VASP's OSZICAR for Ti5Se8, on the final 6×6×6 k-mesh:
       N       E                     dE             d eps       ncg     rms          rms(c)
DAV:   1     0.185407731142E+04    0.18541E+04   -0.49493E+04 22720   0.168E+03
DAV:   2     0.159291668712E+03   -0.16948E+04   -0.16121E+04 34704   0.114E+03
DAV:   3    -0.215156947209E+03   -0.37445E+03   -0.35623E+03 33968   0.561E+02
DAV:   4    -0.262033092680E+03   -0.46876E+02   -0.45878E+02 36352   0.195E+02
DAV:   5    -0.266018723791E+03   -0.39856E+01   -0.39131E+01 35664   0.686E+01
DAV:   6    -0.266582915953E+03   -0.56419E+00   -0.55341E+00 37352   0.215E+01    0.261E+01
DAV:   7    -0.209199433595E+03    0.57383E+02   -0.28297E+01 32744   0.615E+01    0.142E+01
DAV:   8    -0.207128959510E+03    0.20705E+01   -0.64464E+01 35856   0.617E+01    0.127E+01
DAV:   9    -0.205384818700E+03    0.17441E+01   -0.14635E+01 35720   0.499E+01    0.484E+00
DAV:  10    -0.205887468430E+03   -0.50265E+00   -0.45154E+00 36048   0.138E+01    0.474E+00
DAV:  11    -0.205692387465E+03    0.19508E+00   -0.95896E-01 34672   0.763E+00    0.265E+00
DAV:  12    -0.205562011010E+03    0.13038E+00   -0.70880E-01 36032   0.722E+00    0.875E-01
DAV:  13    -0.205577238714E+03   -0.15228E-01   -0.11915E-01 36688   0.271E+00    0.561E-01
DAV:  14    -0.205584250632E+03   -0.70119E-02   -0.27975E-02 36864   0.109E+00    0.460E-01
DAV:  15    -0.205583961530E+03    0.28910E-03   -0.11277E-02 36344   0.133E+00    0.221E-01
DAV:  16    -0.205585166956E+03   -0.12054E-02   -0.48891E-03 35824   0.418E-01    0.162E-01
DAV:  17    -0.205586265879E+03   -0.10989E-02   -0.42584E-03 37144   0.497E-01    0.152E-01
DAV:  18    -0.205586251191E+03    0.14687E-04   -0.18723E-03 36088   0.286E-01    0.103E-01
DAV:  19    -0.205586170837E+03    0.80354E-04   -0.17430E-03 35888   0.385E-01    0.404E-02
DAV:  20    -0.205586187124E+03   -0.16287E-04   -0.21390E-04 34512   0.128E-01    0.226E-02
DAV:  21    -0.205586211950E+03   -0.24826E-04   -0.93883E-05 31392   0.838E-02    0.147E-02
DAV:  22    -0.205586221021E+03   -0.90713E-05   -0.29286E-05 24704   0.422E-02    0.111E-02
DAV:  23    -0.205586223970E+03   -0.29481E-05   -0.87385E-06 19600   0.344E-02
   1 F= -.20558622E+03 E0= -.20556927E+03  d E =-.339010E-01  mag=     1.0277

Ti2Se9, as DFT relaxed it:
P-1; a 8.185, b 8.307, c 8.455, α 97.7, β 95.4, γ 90.8
Ti 2i 0.094 0.110 0.151
Ti 2i 0.411 0.351 0.384
Se 2i 0.978 0.192 0.423
Se 2i 0.337 0.477 0.674
Se 2i 0.615 0.780 0.916
Se 2i 0.971 0.814 0.143
Se 2i 0.277 0.072 0.411
Se 2i 0.583 0.341 0.659
Se 2i 0.190 0.838 0.989
Se 2i 0.909 0.595 0.693
Se 2i 0.553 0.090 0.269
Ti has 8 Se at 2.58–2.70 Å; Se–Se contacts of 2.33–2.67 Å.

The relaxation of Ti2Se9 on the coarser k-mesh, printed by the script:
step   energy/eV  volume/Å³  force/(eV/Å)  pressure/GPa  cycles
   1  -329.39951    618.051        0.3952        -0.629      10
   2  -329.46729    605.754        0.3995        -0.479      11
   3  -329.57788    586.882        0.2653        -0.271      11
   4  -329.63275    566.452        0.0959         0.129      11
   5  -329.63049    565.429        0.0551         0.014      11
   6   -329.6379    566.921        0.0277         0.008      13

VASP's OSZICAR for Ti2Se9, on the final 3×3×3 k-mesh:
       N       E                     dE             d eps       ncg     rms          rms(c)
DAV:   1    -0.329624494776E+03   -0.32962E+03   -0.38816E+00  4824   0.108E+01    0.155E+00
DAV:   2    -0.329655477983E+03   -0.30983E-01   -0.32834E-01  5392   0.764E+00    0.150E+00
DAV:   3    -0.329611141967E+03    0.44336E-01   -0.91001E-02  5344   0.433E+00    0.520E-01
DAV:   4    -0.329615873813E+03   -0.47318E-02   -0.28313E-02  5200   0.843E-01    0.144E-01
DAV:   5    -0.329616206378E+03   -0.33256E-03   -0.40724E-03  5456   0.542E-01    0.103E-01
DAV:   6    -0.329616160603E+03    0.45775E-04   -0.64383E-04  5280   0.300E-01    0.442E-02
DAV:   7    -0.329616194245E+03   -0.33642E-04   -0.22715E-04  5176   0.986E-02    0.120E-02
DAV:   8    -0.329616195339E+03   -0.10935E-05   -0.28075E-05  3304   0.394E-02
   1 F= -.32961620E+03 E0= -.32961620E+03  d E =-.260538E-15

PbSe2, as DFT relaxed it:
I4/mcm; a 6.455, b 6.455, c 7.717, α 90.0, β 90.0, γ 90.0
Pb 4a 0.000 0.000 0.250
Se 8h 0.130 0.630 0.000
Pb has 8 Se at 3.18 Å; Se–Se contacts of 2.37 Å.

The relaxation of PbSe2 on the coarser k-mesh, printed by the script:
step   energy/eV  volume/Å³  force/(eV/Å)  pressure/GPa  cycles
   1  -170.25369    164.458        0.0614        -1.066      10
   2  -170.26454     161.19         0.069        -0.092       8
   3  -170.26632    160.781        0.0029         0.017      10

VASP's OSZICAR for PbSe2, on the final 5×5×5 k-mesh:
       N       E                     dE             d eps       ncg     rms          rms(c)
DAV:   1    -0.170310444310E+03   -0.17031E+03   -0.86653E-01  2048   0.813E+00    0.740E-01
DAV:   2    -0.170290656489E+03    0.19788E-01   -0.65513E-02  2712   0.185E+00    0.383E-01
DAV:   3    -0.170288070295E+03    0.25862E-02   -0.26023E-02  2552   0.871E-01    0.117E-01
DAV:   4    -0.170288170508E+03   -0.10021E-03   -0.29055E-03  2360   0.378E-01    0.831E-02
DAV:   5    -0.170288301605E+03   -0.13110E-03   -0.45719E-04  2144   0.215E-01    0.175E-02
DAV:   6    -0.170288295475E+03    0.61296E-05   -0.38315E-05  2312   0.680E-02    0.874E-03
DAV:   7    -0.170288294509E+03    0.96620E-06   -0.52265E-06  1664   0.155E-02
   1 F= -.17028829E+03 E0= -.17028829E+03  d E =-.877209E-37

PbSe, as DFT relaxed it:
Fm-3m; a 6.144, b 6.144, c 6.144, α 90.0, β 90.0, γ 90.0
Pb 4a 0.000 0.000 0.000
Se 4b 0.500 0.000 0.000
Pb has 6 Se at 3.07 Å.

The relaxation of PbSe on the coarser k-mesh, printed by the script:
step  energy/eV  volume/Å³  force/(eV/Å)  pressure/GPa  cycles
   1  -71.07667     59.159             0         -1.06       8
   2  -71.08076     57.984             0        -0.034      10

VASP's OSZICAR for PbSe, on the final 7×7×7 k-mesh:
       N       E                     dE             d eps       ncg     rms          rms(c)
DAV:   1    -0.710798711037E+02   -0.71080E+02   -0.42304E-01  1504   0.532E+00    0.436E-01
DAV:   2    -0.710736315742E+02    0.62395E-02   -0.21656E-02  1808   0.914E-01    0.180E-01
DAV:   3    -0.710734947504E+02    0.13682E-03   -0.42046E-03  1536   0.471E-01    0.648E-02
DAV:   4    -0.710736457746E+02   -0.15102E-03   -0.40241E-04  1792   0.187E-01    0.137E-02
DAV:   5    -0.710736442633E+02    0.15112E-05   -0.20902E-05  1536   0.721E-02    0.752E-03
DAV:   6    -0.710736442874E+02   -0.24093E-07   -0.44827E-06  1760   0.118E-02
   1 F= -.71073644E+02 E0= -.71073644E+02  d E =-.197473E-68

Se, as DFT relaxed it:
P3221; a 4.321, b 4.321, c 5.025, α 90.0, β 90.0, γ 120.0
Se 3b 0.227 0.000 0.167
Se–Se contacts of 2.39 Å.

The relaxation of Se on the coarser k-mesh, printed by the script:
step  energy/eV  volume/Å³  force/(eV/Å)  pressure/GPa  cycles
   1  -42.43173     93.942        0.1435        -0.918       8
   2  -42.44611     92.073        0.1413        -0.785      10
   3  -42.48799      84.55        0.1591        -0.016      11
   4  -42.49432     79.294        0.0917         0.729      10
   5   -42.4967     81.234        0.0034         0.011      10

VASP's OSZICAR for Se, on the final 9×9×7 k-mesh:
       N       E                     dE             d eps       ncg     rms          rms(c)
DAV:   1    -0.424946337211E+02   -0.42495E+02   -0.27271E-01  3408   0.328E+00    0.180E-01
DAV:   2    -0.424967003052E+02   -0.20666E-02   -0.12193E-02  4392   0.531E-01    0.134E-01
DAV:   3    -0.424969755002E+02   -0.27519E-03   -0.60972E-04  3792   0.162E-01    0.247E-02
DAV:   4    -0.424969859573E+02   -0.10457E-04   -0.82491E-05  4392   0.472E-02    0.141E-02
DAV:   5    -0.424969899570E+02   -0.39997E-05   -0.12742E-05  3912   0.255E-02    0.354E-03
DAV:   6    -0.424969902250E+02   -0.26799E-06   -0.15070E-06  3768   0.547E-03
   1 F= -.42496990E+02 E0= -.42496990E+02  d E =-.401411E-13

Si, as DFT relaxed it:
Fd-3m (origin choice 1); a 5.431, b 5.431, c 5.431, α 90.0, β 90.0, γ 90.0
Si 8a 0.250 0.250 0.250
Si has 4 neighbours at 2.35 Å.

The relaxation of Si on the coarser k-mesh, printed by the script:
step  energy/eV  volume/Å³  force/(eV/Å)  pressure/GPa  cycles
   1  -17.39534      40.33             0        -0.631       6
   2  -17.39587     40.047             0         0.058       9

VASP's OSZICAR for Si, on the final 11×11×11 k-mesh:
       N       E                     dE             d eps       ncg     rms          rms(c)
DAV:   1    -0.174033457542E+02   -0.17403E+02   -0.31831E-01  3840   0.149E+00    0.244E+00
DAV:   2    -0.174041282621E+02   -0.78251E-03   -0.33758E-03  5040   0.170E-01    0.167E+00
DAV:   3    -0.174040156388E+02    0.11262E-03   -0.13376E-04  3920   0.362E-02    0.394E-01
DAV:   4    -0.174040643577E+02   -0.48719E-04   -0.42120E-06  4768   0.664E-03    0.223E-02
DAV:   5    -0.174040669336E+02   -0.25759E-05   -0.59584E-07  4496   0.213E-03    0.268E-03
DAV:   6    -0.174040669186E+02    0.15028E-07   -0.26370E-08  3360   0.498E-04
   1 F= -.17404067E+02 E0= -.17404067E+02  d E =-.169512E-09
